# A search for the first reaction for F1-1: Lu6GeAu

Its self-consistent runs, the preliminary ones and those for corrections included. Energies and band edges depend on the cutoff and k-points, and different programs and functionals share no zero
| Program | Functional | Cutoff (eV) | Cell | Å³/atom | k-points | Energy (eV) | Pressure (GPa) | Largest force (eV/Å) |
| --- | --- | --- | --- | --- | --- | --- | --- | --- |
| VASP | r2scan+rvv10 (spin) | 500 | Lu8Au4 | 23.827 | 10 | −504.61817 |  | 0.2517 |
| VASP | r2scan+rvv10 | 600 | Lu8Au4 | 24.023 | 12 | −504.72582 | −0.119 | 0.0033 |
| VASP | r2scan+rvv10 (spin) | 500 | Lu8Au4 | 24.023 | 24 | −504.65566 |  | 0.0167 |
| VASP | r2scan+rvv10 | 500 | Lu8Au4 | 24.023 | 24 | −504.65564 |  | 0.0161 |
| VASP | r2scan+rvv10 | 600 | Lu8Au4 | 24.023 | 39 | −504.70073 | −0.160 | 0.0161 |
| VASP | r2scan+rvv10 (spin) | 500 | Lu10Ge6 | 22.751 | 6 | −468.22270 |  | 0.0757 |
| VASP | r2scan+rvv10 (spin) | 600 | Lu10Ge6 | 22.595 | 9 | −468.26580 | 0.117 | 0.0100 |
| VASP | r2scan+rvv10 (spin) | 600 | Lu10Ge6 | 22.593 | 9 | −468.26577 | 0.120 | 0.0106 |
| VASP | r2scan+rvv10 (spin) | 500 | Lu10Ge6 | 22.595 | 12 | −468.20030 |  | 0.0264 |
| VASP | r2scan+rvv10 | 500 | Lu10Ge6 | 22.595 | 12 | −468.20021 |  | 0.0359 |
| VASP | r2scan+rvv10 | 600 | Lu10Ge6 | 22.595 | 20 | −468.22580 | 0.204 | 0.0277 |
| VASP | r2scan+rvv10 (spin) | 500 | In2P6 | 20.422 | 8 | −98.84855 |  | 0.1551 |
| VASP | r2scan+rvv10 | 600 | In2P6 | 20.115 | 12 | −98.85451 | 0.005 | 0.0146 |
| VASP | r2scan+rvv10 | 600 | In2P6 | 20.115 | 43 | −98.89200 | −0.147 | 0.0303 |
| VASP | r2scan+rvv10 (spin) | 500 | In1P1 | 25.702 | 10 | −31.77505 |  | 0.0000 |
| VASP | r2scan+rvv10 | 600 | In1P1 | 25.498 | 10 | −31.77584 | −0.017 | 0.0000 |
| VASP | r2scan+rvv10 | 600 | In1P1 | 25.498 | 20 | −31.80353 | −0.022 | 0.0000 |
| VASP | r2scan+rvv10 (spin) | 500 | In2P2 | 25.713 | 10 | −63.55590 |  | 0.0215 |
| VASP | r2scan+rvv10 | 600 | In2P2 | 25.526 | 8 | −63.48543 | −0.017 | 0.0019 |
| VASP | r2scan+rvv10 | 600 | In2P2 | 25.526 | 24 | −63.59063 | −0.103 | 0.0181 |
| VASP | r2scan+rvv10 (spin) | 500 | In1P1 | 20.687 | 10 | −31.31084 |  | 0.0000 |
| VASP | r2scan+rvv10 | 600 | In1P1 | 20.554 | 22 | −31.34427 | −0.018 | 0.0000 |
| VASP | r2scan+rvv10 | 600 | In1P1 | 20.554 | 104 | −31.33433 | −0.075 | 0.0000 |
| VASP | r2scan+rvv10 (spin) | 500 | Lu4In2 | 25.582 | 8 | −196.34546 |  | 0.0000 |
| VASP | r2scan+rvv10 | 600 | Lu4In2 | 25.716 | 12 | −196.29225 | −0.053 | 0.0000 |
| VASP | r2scan+rvv10 (spin) | 500 | Lu4In2 | 25.716 | 21 | −196.29775 |  | 0.0000 |
| VASP | r2scan+rvv10 | 500 | Lu4In2 | 25.716 | 21 | −196.29158 |  | 0.0000 |
| VASP | r2scan+rvv10 (spin) | 600 | Lu4In2 | 25.716 | 40 | −196.29634 | −0.001 | 0.0000 |
| VASP | r2scan+rvv10 (spin) | 500 | Lu10In6 | 25.652 | 8 | −514.08396 |  | 0.1499 |
| VASP | r2scan+rvv10 | 600 | Lu10In6 | 25.947 | 8 | −514.12281 | 0.032 | 0.0137 |
| VASP | r2scan+rvv10 (spin) | 500 | Lu10In6 | 25.947 | 15 | −514.04746 |  | 0.0483 |
| VASP | r2scan+rvv10 | 500 | Lu10In6 | 25.947 | 15 | −514.04633 |  | 0.0512 |
| VASP | r2scan+rvv10 | 600 | Lu10In6 | 25.947 | 26 | −514.04990 | −0.135 | 0.0615 |
